# The exfoliation calculation for S1: MnAsTe4F

Its self-consistent runs, the preliminary ones and those for corrections included. Energies and band edges depend on the cutoff and k-points, and different programs and functionals share no zero
| Program | Functional | Cutoff (eV) | Cell | Å³/atom | k-points | Energy (eV) | Pressure (GPa) | Largest force (eV/Å) |
| --- | --- | --- | --- | --- | --- | --- | --- | --- |
| VASP | r2scan+rvv10 (spin) | 600 | Mn2As2Te8F2 | 26.613 | 208 | −277.31872 | 0.035 | 0.0651 |
| VASP | r2scan+rvv10 (spin) | 600 | Mn2As2Te8F2 | 64.290 | 32 | −276.14411 | −0.181 | 0.1855 |
| VASP | r2scan+rvv10 (spin) | 600 | Mn2As2Te8F2 | 64.290 | 32 | −276.20989 | −0.190 | 0.0076 |
| VASP | r2scan+rvv10 (spin) | 600 | Mn2As2Te8F2 | 63.776 | 32 | −276.22617 | −0.086 | 0.0092 |
| VASP | r2scan+rvv10 (spin) | 600 | Mn2As2Te8F2 | 63.776 | 32 | −276.21133 | −0.136 | 0.0077 |
| VASP | r2scan+rvv10 (spin) | 600 | Mn2As2Te8F2 | 63.390 | 32 | −276.22965 | −0.015 | 0.0139 |
| VASP | r2scan+rvv10 (spin) | 600 | Mn2As2Te8F2 | 26.613 | 340 | −277.31079 | 0.047 | 0.1091 |
| VASP | r2scan+rvv10 (spin) | 600 | Mn2As2Te8F2 | 26.613 | 208 | −277.31097 | 0.091 | 0.1303 |
| VASP | r2scan+rvv10 (spin) | 600 | Mn2As2Te8F2 | 26.284 | 328 | −276.92389 | 0.431 | 0.3968 |
| VASP | r2scan+rvv10 (spin) | 600 | Mn2As2Te8F2 | 27.062 | 208 | −277.29923 | −0.172 | 0.1380 |
| VASP | r2scan+rvv10 (spin) | 600 | Mn2As2Te8F2 | 27.116 | 328 | −277.07982 | −0.152 | 0.1369 |
| VASP | r2scan+rvv10 (spin) | 600 | Mn2As2Te8F2 | 27.385 | 328 | −277.08640 | −0.271 | 0.1431 |
| VASP | r2scan+rvv10 (spin) | 600 | Mn2As2Te8F2 | 26.374 | 208 | −277.08507 | 0.388 | 0.2622 |
| VASP | r2scan+rvv10 (spin) | 600 | Mn2As2Te8F2 | 26.915 | 208 | −277.14391 | 0.006 | 0.2843 |
